# A search for the whole electrode reaction for F1-1: Ce2CuSi3S9F

Its self-consistent runs, the preliminary ones and those for corrections included. Energies and band edges depend on the cutoff and k-points, and different programs and functionals share no zero
| Program | Functional | Cutoff (eV) | Cell | Å³/atom | k-points | Energy (eV) | Pressure (GPa) | Largest force (eV/Å) |
| --- | --- | --- | --- | --- | --- | --- | --- | --- |
| VASP | r2scan+rvv10 (spin) | 500 | Cu16Si4 | 11.700 | 4 | −205.63781 |  | 0.0251 |
| VASP | r2scan+rvv10 | 600 | Cu16Si4 | 11.543 | 6 | −205.21477 | 0.151 | 0.0025 |
| VASP | r2scan+rvv10 (spin) | 500 | Cu16Si4 | 11.543 | 11 | −205.45638 |  | 0.2121 |
| VASP | r2scan+rvv10 | 500 | Cu16Si4 | 11.543 | 11 | −205.45639 |  | 0.2121 |
| VASP | r2scan+rvv10 | 600 | Cu16Si4 | 11.543 | 22 | −205.35498 | −0.028 | 0.1921 |
| VASP | r2scan+rvv10 (spin) | 500 | Si4S8 | 24.853 | 9 | −106.35600 |  | 0.0833 |
| VASP | r2scan+rvv10 | 600 | Si4S8 | 22.899 | 6 | −106.43515 | 0.018 | 0.0068 |
| VASP | r2scan+rvv10 | 600 | Si4S8 | 22.821 | 7 | −106.44437 | 0.019 | 0.0027 |
| VASP | r2scan+rvv10 | 600 | Si4S8 | 22.821 | 28 | −106.44898 | 0.081 | 0.0061 |
| VASP | r2scan+rvv10 (spin) | 500 | Cu5Si2S7 | 17.419 | 11 | −132.75445 |  | 0.1112 |
| VASP | r2scan+rvv10 | 600 | Cu5Si2S7 | 17.182 | 12 | −132.78664 | 0.004 | 0.0155 |
| VASP | r2scan+rvv10 (spin) | 500 | Cu5Si2S7 | 17.182 | 35 | −132.77059 |  | 0.0468 |
| VASP | r2scan+rvv10 | 500 | Cu5Si2S7 | 17.182 | 35 | −132.77059 |  | 0.0463 |
| VASP | r2scan+rvv10 | 600 | Cu5Si2S7 | 17.182 | 58 | −132.75228 | 0.090 | 0.0596 |
| VASP | r2scan+rvv10 (spin) | 500 | Ce6Si2Cu2S14 | 22.105 | 6 | −375.72164 |  | 0.1084 |
| VASP | r2scan+rvv10 (spin) | 600 | Ce6Si2Cu2S14 | 21.690 | 6 | −375.81417 | −0.012 | 0.0063 |
| VASP | r2scan+rvv10 (spin) | 600 | Ce6Si2Cu2S14 | 21.690 | 16 | −375.81112 | 0.152 | 0.0043 |
| VASP | r2scan+rvv10 | 500 | Ce6Si2Cu2S14 | 21.690 | 9 | −372.20827 |  | 0.2024 |
| VASP | r2scan+rvv10 (spin) | 500 | Ce6Si2Cu2S14 | 21.690 | 9 | −375.77816 |  | 0.0119 |
| VASP | r2scan+rvv10 (spin) | 500 | Ce6Si2Cu2S14 | 21.690 | 9 | −375.77586 |  | 0.0332 |
| VASP | r2scan+rvv10 (spin) | 500 | Ce6Si2Cu2S14 | 21.690 | 15 | −375.77693 |  | 0.0307 |
| VASP | r2scan+rvv10 (spin) | 600 | Ce6Si2Cu2S14 | 21.690 | 9 | −375.80695 | 0.113 | 0.0061 |
| VASP | r2scan+rvv10 (spin) | 500 | Si2S4 | 27.699 | 11 | −53.10317 |  | 0.0246 |
| VASP | r2scan+rvv10 | 600 | Si2S4 | 24.279 | 8 | −53.18074 | 0.004 | 0.0025 |
| VASP | r2scan+rvv10 | 600 | Si2S4 | 24.246 | 8 | −53.18081 | 0.006 | 0.0011 |
| VASP | r2scan+rvv10 | 600 | Si2S4 | 24.246 | 30 | −53.17896 | 0.072 | 0.0045 |
| VASP | r2scan+rvv10 (spin) | 500 | Si4Cu10S14 | 17.481 | 6 | −265.29824 |  | 0.1703 |
| VASP | r2scan+rvv10 | 600 | Si4Cu10S14 | 17.214 | 11 | −265.29843 | 0.005 | 0.0203 |
| VASP | r2scan+rvv10 (spin) | 500 | Si4Cu10S14 | 17.214 | 18 | −265.31546 |  | 0.0292 |
| VASP | r2scan+rvv10 | 500 | Si4Cu10S14 | 17.214 | 18 | −265.31547 |  | 0.0284 |
| VASP | r2scan+rvv10 | 600 | Si4Cu10S14 | 17.214 | 36 | −265.28272 | 0.033 | 0.0246 |
| VASP | r2scan+rvv10 (spin) | 500 | Li1F1 | 8.176 | 20 | −13.27824 |  | 0.0000 |
| VASP | r2scan+rvv10 | 600 | Li1F1 | 7.865 | 16 | −13.28396 | 0.098 | 0.0000 |
| VASP | r2scan+rvv10 | 600 | Li1F1 | 7.865 | 56 | −13.28395 | −0.220 | 0.0000 |
| VASP | r2scan+rvv10 (spin) | 500 | Li2S1 | 15.193 | 10 | −20.48585 |  | 0.0000 |
| VASP | r2scan+rvv10 | 600 | Li2S1 | 15.218 | 8 | −20.48852 | 0.004 | 0.0000 |
| VASP | r2scan+rvv10 | 600 | Li2S1 | 15.218 | 22 | −20.49586 | −0.152 | 0.0000 |
| VASP | r2scan+rvv10 (spin) | 500 | Li30Si8 | 15.609 | 3 | −200.65384 |  | 0.0386 |
| VASP | r2scan+rvv10 | 600 | Li30Si8 | 15.679 | 4 | −200.87439 | 0.052 | 0.0097 |
| VASP | r2scan+rvv10 | 600 | Li30Si8 | 15.679 | 10 | −200.82317 | −0.058 | 0.0156 |
| VASP | r2scan+rvv10 (spin) | 500 | Ce3Cu2Si4 | 20.303 | 12 | −154.09704 |  | 0.0903 |
| VASP | r2scan+rvv10 (spin) | 600 | Ce3Cu2Si4 | 20.203 | 19 | −154.26802 | −0.049 | 0.0090 |
| VASP | r2scan+rvv10 | 500 | Ce3Cu2Si4 | 20.203 | 50 | −153.71826 |  | 0.1036 |
| VASP | r2scan+rvv10 (spin) | 500 | Ce3Cu2Si4 | 20.203 | 50 | −154.26060 |  | 0.0390 |
| VASP | r2scan+rvv10 (spin) | 500 | Ce3Cu2Si4 | 20.203 | 50 | −154.15014 |  | 0.0657 |
| VASP | r2scan+rvv10 (spin) | 500 | Ce3Cu2Si4 | 20.203 | 50 | −154.23612 |  | 0.0654 |
| VASP | r2scan+rvv10 (spin) | 500 | Ce6Cu4Si8 | 20.203 | 52 | −308.02044 |  | 0.0572 |
| VASP | r2scan+rvv10 (spin) | 500 | Ce3Cu2Si4 | 20.203 | 60 | −154.25880 |  | 0.0357 |
| VASP | r2scan+rvv10 (spin) | 500 | Ce6Cu4Si8 | 20.203 | 28 | −308.19415 |  | 0.0668 |
| VASP | r2scan+rvv10 (spin) | 500 | Ce3Cu2Si4 | 20.203 | 50 | −154.26310 |  | 0.0309 |
| VASP | r2scan+rvv10 (spin) | 500 | Ce6Cu4Si8 | 20.203 | 30 | −308.19203 |  | 0.0676 |
| VASP | r2scan+rvv10 (spin) | 500 | Ce6Cu4Si8 | 20.203 | 25 | −308.24701 |  | 0.0557 |
| VASP | r2scan+rvv10 (spin) | 600 | Ce3Cu2Si4 | 20.203 | 72 | −154.26609 | −0.018 | 0.0295 |
| VASP | r2scan+rvv10 (spin) | 500 | Ce3Li4Si4 | 19.494 | 8 | −148.88849 |  | 0.0567 |
| VASP | r2scan+rvv10 (spin) | 600 | Ce3Li4Si4 | 19.593 | 15 | −148.89367 | −0.015 | 0.0148 |
| VASP | r2scan+rvv10 | 500 | Ce3Li4Si4 | 19.593 | 30 | −148.39797 |  | 0.3249 |
| VASP | r2scan+rvv10 (spin) | 500 | Ce3Li4Si4 | 19.593 | 30 | −148.85589 |  | 0.0288 |
| VASP | r2scan+rvv10 (spin) | 500 | Ce3Li4Si4 | 19.593 | 30 | −148.86452 |  | 0.0165 |
| VASP | r2scan+rvv10 (spin) | 500 | Ce6Li8Si8 | 19.593 | 21 | −297.77215 |  | 0.0634 |
| VASP | r2scan+rvv10 (spin) | 500 | Ce3Li4Si4 | 19.593 | 30 | −148.85611 |  | 0.0352 |
| VASP | r2scan+rvv10 (spin) | 500 | Ce3Li4Si4 | 19.593 | 30 | −148.86146 |  | 0.0302 |
| VASP | r2scan+rvv10 (spin) | 500 | Ce6Li8Si8 | 19.593 | 21 | −297.78321 |  | 0.0663 |
| VASP | r2scan+rvv10 (spin) | 500 | Ce6Li8Si8 | 19.593 | 36 | −297.94449 |  | 0.0519 |
| VASP | r2scan+rvv10 (spin) | 600 | Ce6Li8Si8 | 19.593 | 63 | −298.03194 | 0.678 | 0.0450 |
| VASP | r2scan+rvv10 (spin) | 500 | Ce8Si12Cu4 | 20.395 | 8 | −409.17120 |  | 0.1160 |
| VASP | r2scan+rvv10 (spin) | 600 | Ce8Si12Cu4 | 20.056 | 8 | −409.23703 | 0.022 | 0.0134 |
| VASP | r2scan+rvv10 | 500 | Ce8Si12Cu4 | 20.056 | 16 | −408.11768 |  | 0.0789 |
| VASP | r2scan+rvv10 (spin) | 500 | Ce8Si12Cu4 | 20.056 | 16 | −409.27358 |  | 0.0281 |
| VASP | r2scan+rvv10 (spin) | 500 | Ce8Si12Cu4 | 20.056 | 16 | −409.02155 |  | 0.0535 |
| VASP | r2scan+rvv10 (spin) | 500 | Ce8Si12Cu4 | 20.056 | 16 | −408.89229 |  | 0.0673 |
| VASP | r2scan+rvv10 (spin) | 500 | Ce8Si12Cu4 | 20.056 | 16 | −409.02282 |  | 0.0937 |
| VASP | r2scan+rvv10 (spin) | 500 | Ce8Si12Cu4 | 20.056 | 16 | −409.13193 |  | 0.0407 |
| VASP | r2scan+rvv10 (spin) | 500 | Ce8Si12Cu4 | 20.056 | 16 | −409.23929 |  | 0.0266 |
| VASP | r2scan+rvv10 (spin) | 500 | Ce8Si12Cu4 | 20.056 | 16 | −409.04962 |  | 0.0505 |
| VASP | r2scan+rvv10 (spin) | 600 | Ce8Si12Cu4 | 20.056 | 27 | −409.29758 | −0.107 | 0.0309 |
